# Phonons of S5 in DFT: MnV3Pd2F21

Calculated with VASP (r²SCAN+rVV10) and phonopy.

## The displacements

| Run | Atom | Displacement (Å) | Energy above the undisplaced cell (meV) | Restoring force over displacement (eV/Å²) | Electronic steps |
| --- | --- | --- | --- | --- | --- |
| 1 | F 1 | 0.0200 0.0000 −0.0000 | 1.74 | 7.904 | 5 |
| 2 | F 1 | −0.0018 0.0199 −0.0000 | 4.95 | 24.913 | 5 |
| 3 | F 1 | −0.0008 −0.0009 0.0200 | 1.05 | 5.323 | 5 |
| 4 | F 2 | 0.0200 0.0000 −0.0000 | 0.85 | 4.597 | 5 |
| 5 | F 2 | −0.0018 0.0199 −0.0000 | 2.54 | 14.925 | 5 |
| 6 | F 2 | −0.0008 −0.0009 0.0200 | 1.19 | 5.563 | 5 |
| 7 | F 3 | 0.0200 0.0000 −0.0000 | 3.62 | 17.739 | 5 |
| 8 | F 3 | −0.0018 0.0199 −0.0000 | 1.65 | 7.975 | 5 |
| 9 | F 3 | −0.0008 −0.0009 0.0200 | 2.77 | 13.554 | 5 |
| 10 | F 4 | 0.0200 0.0000 −0.0000 | 1.79 | 9.170 | 5 |
| 11 | F 4 | −0.0018 0.0199 −0.0000 | 0.73 | 3.588 | 5 |
| 12 | F 4 | −0.0008 −0.0009 0.0200 | 2.37 | 12.037 | 5 |
| 13 | F 9 | 0.0200 0.0000 −0.0000 | 3.30 | 17.244 | 5 |
| 14 | F 9 | −0.0018 0.0199 −0.0000 | 1.32 | 5.529 | 5 |
| 15 | F 9 | −0.0008 −0.0009 0.0200 | 0.63 | 3.218 | 5 |
| 16 | F 10 | 0.0200 0.0000 −0.0000 | 3.07 | 18.232 | 5 |
| 17 | F 10 | −0.0018 0.0199 −0.0000 | 1.00 | 4.371 | 5 |
| 18 | F 10 | −0.0008 −0.0009 0.0200 | 1.04 | 5.926 | 5 |
| 19 | F 11 | 0.0200 0.0000 −0.0000 | 0.92 | 5.625 | 5 |
| 20 | F 11 | −0.0018 0.0199 −0.0000 | 3.51 | 17.120 | 5 |
| 21 | F 11 | −0.0008 −0.0009 0.0200 | 0.67 | 3.498 | 5 |
| 22 | F 12 | 0.0200 0.0000 −0.0000 | 0.75 | 4.334 | 5 |
| 23 | F 12 | −0.0018 0.0199 −0.0000 | 4.30 | 19.060 | 5 |
| 24 | F 12 | −0.0008 −0.0009 0.0200 | 1.32 | 6.025 | 5 |
| 25 | F 17 | 0.0200 0.0000 −0.0000 | 2.62 | 14.979 | 5 |
| 26 | F 17 | −0.0018 0.0199 −0.0000 | 0.85 | 4.596 | 5 |
| 27 | F 17 | −0.0008 −0.0009 0.0200 | 1.20 | 5.531 | 5 |
| 28 | F 18 | 0.0200 0.0000 −0.0000 | 3.24 | 15.863 | 5 |
| 29 | F 18 | −0.0018 0.0199 −0.0000 | 0.88 | 5.636 | 5 |
| 30 | F 18 | −0.0008 −0.0009 0.0200 | 1.13 | 5.906 | 5 |
| 31 | F 21 | 0.0200 0.0000 −0.0000 | 0.38 | 2.939 | 5 |
| 32 | F 21 | −0.0018 0.0199 −0.0000 | 1.24 | 7.007 | 5 |
| 33 | F 21 | −0.0008 −0.0009 0.0200 | 4.13 | 20.221 | 5 |
| 34 | F 22 | 0.0200 0.0000 −0.0000 | 1.56 | 7.006 | 5 |
| 35 | F 22 | −0.0018 0.0199 −0.0000 | 0.80 | 3.024 | 5 |
| 36 | F 22 | −0.0008 −0.0009 0.0200 | 3.65 | 18.631 | 5 |
| 37 | F 25 | 0.0200 0.0000 −0.0000 | 1.56 | 7.420 | 5 |
| 38 | F 25 | −0.0018 0.0199 −0.0000 | 1.46 | 7.270 | 5 |
| 39 | F 25 | −0.0008 −0.0009 0.0200 | 2.19 | 11.124 | 5 |
| 40 | F 26 | 0.0200 0.0000 −0.0000 | 1.56 | 8.086 | 5 |
| 41 | F 26 | −0.0018 0.0199 −0.0000 | 3.25 | 16.620 | 5 |
| 42 | F 26 | −0.0008 −0.0009 0.0200 | 2.82 | 14.046 | 5 |
| 43 | F 29 | 0.0200 0.0000 −0.0000 | 1.48 | 7.588 | 5 |
| 44 | F 29 | −0.0018 0.0199 −0.0000 | 1.36 | 7.242 | 5 |
| 45 | F 29 | −0.0008 −0.0009 0.0200 | 2.27 | 10.832 | 5 |
| 46 | F 30 | 0.0200 0.0000 −0.0000 | 1.35 | 5.493 | 5 |
| 47 | F 30 | −0.0018 0.0199 −0.0000 | 3.06 | 15.466 | 5 |
| 48 | F 30 | −0.0008 −0.0009 0.0200 | 1.28 | 5.956 | 5 |
| 49 | F 33 | 0.0200 0.0000 −0.0000 | 1.81 | 9.140 | 5 |
| 50 | F 33 | −0.0018 0.0199 −0.0000 | 1.94 | 9.600 | 5 |
| 51 | F 33 | −0.0008 −0.0009 0.0200 | 0.91 | 4.497 | 5 |
| 52 | F 34 | 0.0200 0.0000 −0.0000 | 2.49 | 13.143 | 5 |
| 53 | F 34 | −0.0018 0.0199 −0.0000 | 1.09 | 5.494 | 5 |
| 54 | F 34 | −0.0008 −0.0009 0.0200 | 3.11 | 15.139 | 5 |
| 55 | F 37 | 0.0200 0.0000 −0.0000 | 0.75 | 3.589 | 5 |
| 56 | F 37 | −0.0018 0.0199 −0.0000 | 1.80 | 9.180 | 5 |
| 57 | F 37 | −0.0008 −0.0009 0.0200 | 2.40 | 12.031 | 5 |
| 58 | F 38 | 0.0200 0.0000 −0.0000 | 1.12 | 5.420 | 5 |
| 59 | F 38 | −0.0018 0.0199 −0.0000 | 2.59 | 12.447 | 5 |
| 60 | F 38 | −0.0008 −0.0009 0.0200 | 2.77 | 14.206 | 5 |
| 61 | F 41 | 0.0200 0.0000 −0.0000 | 4.53 | 22.708 | 5 |
| 62 | F 41 | −0.0018 0.0199 −0.0000 | 1.46 | 7.977 | 5 |
| 63 | F 41 | −0.0008 −0.0009 0.0200 | 1.04 | 5.173 | 5 |
| 64 | V 43 | 0.0200 0.0000 −0.0000 | 7.69 | 38.028 | 5 |
| 65 | V 43 | −0.0018 0.0199 −0.0000 | 8.85 | 44.229 | 5 |
| 66 | V 43 | −0.0008 −0.0009 0.0200 | 8.54 | 42.756 | 5 |
| 67 | V 45 | 0.0200 0.0000 −0.0000 | 8.69 | 43.599 | 5 |
| 68 | V 45 | −0.0018 0.0199 −0.0000 | 7.90 | 39.786 | 5 |
| 69 | V 45 | −0.0008 −0.0009 0.0200 | 8.61 | 42.953 | 5 |
| 70 | V 47 | 0.0200 0.0000 −0.0000 | 6.17 | 30.884 | 5 |
| 71 | V 47 | −0.0018 0.0199 −0.0000 | 4.15 | 20.824 | 5 |
| 72 | V 47 | −0.0008 −0.0009 0.0200 | 8.26 | 41.309 | 5 |
| 73 | V 48 | 0.0200 0.0000 −0.0000 | 4.16 | 20.820 | 5 |
| 74 | V 48 | −0.0018 0.0199 −0.0000 | 6.18 | 30.903 | 5 |
| 75 | V 48 | −0.0008 −0.0009 0.0200 | 8.26 | 41.298 | 5 |
| 76 | Mn 49 | 0.0200 0.0000 −0.0000 | 6.88 | 34.310 | 5 |
| 77 | Mn 49 | −0.0018 0.0199 −0.0000 | 4.74 | 23.741 | 5 |
| 78 | Mn 49 | −0.0008 −0.0009 0.0200 | 3.01 | 14.729 | 5 |
| 79 | Mn 50 | 0.0200 0.0000 −0.0000 | 4.73 | 23.765 | 5 |
| 80 | Mn 50 | −0.0018 0.0199 −0.0000 | 6.88 | 34.311 | 5 |
| 81 | Mn 50 | −0.0008 −0.0009 0.0200 | 3.00 | 14.711 | 5 |
| 82 | Pd 51 | 0.0200 0.0000 −0.0000 | 5.08 | 25.383 | 5 |
| 83 | Pd 51 | −0.0018 0.0199 −0.0000 | 5.53 | 27.631 | 5 |
| 84 | Pd 51 | −0.0008 −0.0009 0.0200 | 1.72 | 8.611 | 5 |
| 85 | Pd 52 | 0.0200 0.0000 −0.0000 | 3.13 | 15.614 | 5 |
| 86 | Pd 52 | −0.0018 0.0199 −0.0000 | 3.45 | 17.255 | 5 |
| 87 | Pd 52 | −0.0008 −0.0009 0.0200 | 2.05 | 10.220 | 5 |
| 88 | Pd 53 | 0.0200 0.0000 −0.0000 | 3.43 | 17.212 | 5 |
| 89 | Pd 53 | −0.0018 0.0199 −0.0000 | 3.11 | 15.564 | 5 |
| 90 | Pd 53 | −0.0008 −0.0009 0.0200 | 2.06 | 10.317 | 5 |
| 91 | Pd 54 | 0.0200 0.0000 −0.0000 | 5.52 | 27.605 | 5 |
| 92 | Pd 54 | −0.0018 0.0199 −0.0000 | 5.07 | 25.363 | 5 |
| 93 | Pd 54 | −0.0008 −0.0009 0.0200 | 1.71 | 8.586 | 5 |
| 94 | F 1 | −0.0200 −0.0000 0.0000 | 1.43 | 7.892 | 5 |
| 95 | F 1 | 0.0018 −0.0199 0.0000 | 4.58 | 22.750 | 5 |
| 96 | F 1 | 0.0008 0.0009 −0.0200 | 1.06 | 5.188 | 5 |
| 97 | F 2 | −0.0200 −0.0000 0.0000 | 0.99 | 4.618 | 5 |
| 98 | F 2 | 0.0018 −0.0199 0.0000 | 3.51 | 15.237 | 5 |
| 99 | F 2 | 0.0008 0.0009 −0.0200 | 1.14 | 5.728 | 5 |
| 100 | F 3 | −0.0200 −0.0000 0.0000 | 3.26 | 16.654 | 5 |
| 101 | F 3 | 0.0018 −0.0199 0.0000 | 1.54 | 8.014 | 5 |
| 102 | F 3 | 0.0008 0.0009 −0.0200 | 2.77 | 14.031 | 5 |
| 103 | F 4 | −0.0200 −0.0000 0.0000 | 1.79 | 8.679 | 5 |
| 104 | F 4 | 0.0018 −0.0199 0.0000 | 0.69 | 3.545 | 5 |
| 105 | F 4 | 0.0008 0.0009 −0.0200 | 2.36 | 11.461 | 5 |
| 106 | F 9 | −0.0200 −0.0000 0.0000 | 3.55 | 17.108 | 5 |
| 107 | F 9 | 0.0018 −0.0199 0.0000 | 0.91 | 5.628 | 5 |
| 108 | F 9 | 0.0008 0.0009 −0.0200 | 0.68 | 3.491 | 5 |
| 109 | F 10 | −0.0200 −0.0000 0.0000 | 4.36 | 19.053 | 5 |
| 110 | F 10 | 0.0018 −0.0199 0.0000 | 0.74 | 4.316 | 5 |
| 111 | F 10 | 0.0008 0.0009 −0.0200 | 1.35 | 6.061 | 5 |
| 112 | F 11 | −0.0200 −0.0000 0.0000 | 1.31 | 5.518 | 5 |
| 113 | F 11 | 0.0018 −0.0199 0.0000 | 3.32 | 17.233 | 5 |
| 114 | F 11 | 0.0008 0.0009 −0.0200 | 0.63 | 3.216 | 5 |
| 115 | F 12 | −0.0200 −0.0000 0.0000 | 1.00 | 4.383 | 5 |
| 116 | F 12 | 0.0018 −0.0199 0.0000 | 3.14 | 18.248 | 5 |
| 117 | F 12 | 0.0008 0.0009 −0.0200 | 1.07 | 5.883 | 5 |
| 118 | F 17 | −0.0200 −0.0000 0.0000 | 3.44 | 15.221 | 5 |
| 119 | F 17 | 0.0018 −0.0199 0.0000 | 0.99 | 4.633 | 5 |
| 120 | F 17 | 0.0008 0.0009 −0.0200 | 1.11 | 5.726 | 5 |
| 121 | F 18 | −0.0200 −0.0000 0.0000 | 3.03 | 15.459 | 5 |
| 122 | F 18 | 0.0018 −0.0199 0.0000 | 1.36 | 5.509 | 5 |
| 123 | F 18 | 0.0008 0.0009 −0.0200 | 1.28 | 5.985 | 5 |
| 124 | F 21 | −0.0200 −0.0000 0.0000 | 0.81 | 3.023 | 5 |
| 125 | F 21 | 0.0018 −0.0199 0.0000 | 1.57 | 7.019 | 5 |
| 126 | F 21 | 0.0008 0.0009 −0.0200 | 3.64 | 18.614 | 5 |
| 127 | F 22 | −0.0200 −0.0000 0.0000 | 1.25 | 6.974 | 5 |
| 128 | F 22 | 0.0018 −0.0199 0.0000 | 0.39 | 2.930 | 5 |
| 129 | F 22 | 0.0008 0.0009 −0.0200 | 4.12 | 20.201 | 5 |
| 130 | F 25 | −0.0200 −0.0000 0.0000 | 1.39 | 7.273 | 5 |
| 131 | F 25 | 0.0018 −0.0199 0.0000 | 1.50 | 7.536 | 5 |
| 132 | F 25 | 0.0008 0.0009 −0.0200 | 2.23 | 10.820 | 5 |
| 133 | F 26 | −0.0200 −0.0000 0.0000 | 1.66 | 8.028 | 5 |
| 134 | F 26 | 0.0018 −0.0199 0.0000 | 3.61 | 17.698 | 5 |
| 135 | F 26 | 0.0008 0.0009 −0.0200 | 2.73 | 13.580 | 5 |
| 136 | F 29 | −0.0200 −0.0000 0.0000 | 1.50 | 7.274 | 5 |
| 137 | F 29 | 0.0018 −0.0199 0.0000 | 1.58 | 7.398 | 5 |
| 138 | F 29 | 0.0008 0.0009 −0.0200 | 2.16 | 11.110 | 5 |
| 139 | F 30 | −0.0200 −0.0000 0.0000 | 0.88 | 5.655 | 5 |
| 140 | F 30 | 0.0018 −0.0199 0.0000 | 3.21 | 15.871 | 5 |
| 141 | F 30 | 0.0008 0.0009 −0.0200 | 1.14 | 5.879 | 5 |
| 142 | F 33 | −0.0200 −0.0000 0.0000 | 1.93 | 9.597 | 5 |
| 143 | F 33 | 0.0018 −0.0199 0.0000 | 1.79 | 9.119 | 5 |
| 144 | F 33 | 0.0008 0.0009 −0.0200 | 0.91 | 4.499 | 5 |
| 145 | F 34 | −0.0200 −0.0000 0.0000 | 2.65 | 12.501 | 5 |
| 146 | F 34 | 0.0018 −0.0199 0.0000 | 1.10 | 5.410 | 5 |
| 147 | F 34 | 0.0008 0.0009 −0.0200 | 2.78 | 14.203 | 5 |
| 148 | F 37 | −0.0200 −0.0000 0.0000 | 0.68 | 3.558 | 5 |
| 149 | F 37 | 0.0018 −0.0199 0.0000 | 1.78 | 8.679 | 5 |
| 150 | F 37 | 0.0008 0.0009 −0.0200 | 2.33 | 11.448 | 5 |
| 151 | F 38 | −0.0200 −0.0000 0.0000 | 1.06 | 5.484 | 5 |
| 152 | F 38 | 0.0018 −0.0199 0.0000 | 2.52 | 13.110 | 5 |
| 153 | F 38 | 0.0008 0.0009 −0.0200 | 3.10 | 15.101 | 5 |
| 154 | F 41 | −0.0200 −0.0000 0.0000 | 4.99 | 24.803 | 5 |
| 155 | F 41 | 0.0018 −0.0199 0.0000 | 1.74 | 7.978 | 5 |
| 156 | F 41 | 0.0008 0.0009 −0.0200 | 1.07 | 5.326 | 5 |
| 157 | V 43 | −0.0200 −0.0000 0.0000 | 7.87 | 39.823 | 5 |
| 158 | V 43 | 0.0018 −0.0199 0.0000 | 8.72 | 43.585 | 5 |
| 159 | V 43 | 0.0008 0.0009 −0.0200 | 8.66 | 43.001 | 5 |
| 160 | V 45 | −0.0200 −0.0000 0.0000 | 8.89 | 44.267 | 5 |
| 161 | V 45 | 0.0018 −0.0199 0.0000 | 7.67 | 38.024 | 5 |
| 162 | V 45 | 0.0008 0.0009 −0.0200 | 8.58 | 42.736 | 5 |
| 163 | V 47 | −0.0200 −0.0000 0.0000 | 6.17 | 30.884 | 5 |
| 164 | V 47 | 0.0018 −0.0199 0.0000 | 4.15 | 20.823 | 5 |
| 165 | V 47 | 0.0008 0.0009 −0.0200 | 8.26 | 41.306 | 5 |
| 166 | V 48 | −0.0200 −0.0000 0.0000 | 4.16 | 20.814 | 5 |
| 167 | V 48 | 0.0018 −0.0199 0.0000 | 6.18 | 30.905 | 5 |
| 168 | V 48 | 0.0008 0.0009 −0.0200 | 8.26 | 41.299 | 5 |
| 169 | Mn 49 | −0.0200 −0.0000 0.0000 | 6.88 | 34.309 | 5 |
| 170 | Mn 49 | 0.0018 −0.0199 0.0000 | 4.74 | 23.739 | 5 |
| 171 | Mn 49 | 0.0008 0.0009 −0.0200 | 3.00 | 14.714 | 5 |
| 172 | Mn 50 | −0.0200 −0.0000 0.0000 | 4.73 | 23.770 | 5 |
| 173 | Mn 50 | 0.0018 −0.0199 0.0000 | 6.88 | 34.330 | 5 |
| 174 | Mn 50 | 0.0008 0.0009 −0.0200 | 3.00 | 14.722 | 5 |
| 175 | Pd 51 | −0.0200 −0.0000 0.0000 | 5.07 | 25.384 | 5 |
| 176 | Pd 51 | 0.0018 −0.0199 0.0000 | 5.53 | 27.630 | 5 |
| 177 | Pd 51 | 0.0008 0.0009 −0.0200 | 1.72 | 8.609 | 5 |
| 178 | Pd 52 | −0.0200 −0.0000 0.0000 | 3.13 | 15.619 | 5 |
| 179 | Pd 52 | 0.0018 −0.0199 0.0000 | 3.45 | 17.252 | 5 |
| 180 | Pd 52 | 0.0008 0.0009 −0.0200 | 2.04 | 10.210 | 5 |
| 181 | Pd 53 | −0.0200 −0.0000 0.0000 | 3.43 | 17.203 | 5 |
| 182 | Pd 53 | 0.0018 −0.0199 0.0000 | 3.11 | 15.569 | 5 |
| 183 | Pd 53 | 0.0008 0.0009 −0.0200 | 2.06 | 10.307 | 5 |
| 184 | Pd 54 | −0.0200 −0.0000 0.0000 | 5.52 | 27.606 | 5 |
| 185 | Pd 54 | 0.0018 −0.0199 0.0000 | 5.07 | 25.374 | 5 |
| 186 | Pd 54 | 0.0008 0.0009 −0.0200 | 1.71 | 8.594 | 5 |

## The run that the report quotes

```
       N       E                     dE             d eps       ncg     rms          rms(c)
DAV:   1    -0.469922701230E+03   -0.46992E+03   -0.21980E-05  4272   0.220E-02    0.548E-03
DAV:   2    -0.469922701304E+03   -0.73866E-07   -0.29030E-06  3600   0.223E-02    0.397E-03
DAV:   3    -0.469922701159E+03    0.14538E-06   -0.20111E-06  3520   0.119E-02    0.187E-03
DAV:   4    -0.469922701238E+03   -0.79228E-07   -0.14845E-06  3440   0.158E-02    0.166E-03
DAV:   5    -0.469922701251E+03   -0.13446E-07   -0.10643E-06  3440   0.911E-03
   1 F= -.46992270E+03 E0= -.46992268E+03  d E =-.345518E-04  mag=    14.0000
```

```
  FREE ENERGIE OF THE ION-ELECTRON SYSTEM (eV)
  ---------------------------------------------------
  free  energy   TOTEN  =      -469.92270125 eV

  energy  without entropy=     -469.92266670  energy(sigma->0) =     -469.92268398
 POSITION                                       TOTAL-FORCE (eV/Angst)
 -----------------------------------------------------------------------------------
      3.78762      0.83274     11.77246        -0.007496     -0.004175      0.000627
      2.30712      0.93590     14.06636         0.004220      0.016499      0.005768
      0.23510      4.76007      4.30803        -0.315700      0.139194      0.223537
      0.24760      4.23729      1.92930        -0.101343      0.021273     -0.055503
      5.72730      1.71872     10.44634         0.008584      0.002910      0.000488
      5.71479      2.24151     12.82507         0.000659      0.000115      0.001279
      2.17478      5.64605      2.98190        -0.121891     -0.178002      0.039260
      3.65527      5.54289      0.68800        -0.003481     -0.012125     -0.016152
      1.13129      2.70888      6.87563        -0.003107     -0.008207      0.003509
      0.74025      3.40729     14.16724         0.020607     -0.002438      0.013172
      0.36551      1.88920      0.50208         0.006244      0.005534      0.001063
      6.21072      1.56839      7.96723         0.006547     -0.025204     -0.009102
     -0.24833      4.91040      6.78713        -0.004334      0.026822      0.000472
      5.59689      4.58959     14.25229        -0.005833     -0.001036      0.006741
      5.22214      3.07151      0.58713        -0.017557      0.005647     -0.006558
      4.83111      3.76992      7.87874        -0.000066      0.008116     -0.003120
      4.32191      6.25380      6.67839         0.020625      0.006430      0.006788
      4.76781     -0.17636     14.15839        -0.003169      0.012172      0.001812
      1.64049      0.22500      8.07597        -0.020271     -0.005445     -0.005923
      1.19459      6.65516      0.59597        -0.000449     -0.013861     -0.002686
      2.06777      5.68463     13.23482         0.009609      0.008217     -0.007166
      4.06186      0.04403      8.90267        -0.007884     -0.011039      0.003817
      1.90054      6.43477      5.85169         0.004547      0.012126     -0.000473
      3.89463      0.79416      1.51955        -0.009126     -0.013301     -0.004799
      6.01529      6.00122      9.42874        -0.004410      0.000765     -0.001049
      5.42439      2.58976      3.06411         0.013693      0.009699     -0.001006
      0.53800      3.88903     11.69025        -0.002907     -0.005284     -0.000806
     -0.05289      0.47757      5.32562         0.007487      0.002497     -0.005906
      3.47360      3.21080     12.70209         0.007578      0.003534     -0.010941
      2.33374      5.01625      7.97802        -0.012580      0.003529     -0.001486
      2.48880      3.26799      2.05227        -0.067372      0.034455      0.030802
      3.62865      1.46255      6.77634         0.012515     -0.004880      0.003723
      0.67248      2.37136      3.68943        -0.013884      0.000683     -0.002565
      3.36535      2.78630     10.20991         0.004942      0.000705     -0.007040
      2.59704      3.69249      4.54446        -0.211706      0.067306     -0.176928
      5.28991      4.10743     11.06494         0.001491      0.004114     -0.001090
      0.01259      3.85538      9.31260        -0.000778      0.000266     -0.002211
     -0.74116      6.14231     11.93139        -0.001161     -0.004082      0.005418
      5.94980      2.62342      5.44177         0.008806      0.003756     -0.005111
      6.70355      0.33649      2.82298         0.008470      0.004275     -0.006978
      1.24051      5.90305     10.36539         0.004478      0.007138     -0.000082
      4.72189      0.57574      4.38897         0.010360      0.001129     -0.002594
      6.16146      1.41038      4.06123        -0.073820     -0.043499      0.018094
     -0.19907      5.06841     10.69314         0.000120     -0.001545      0.003180
      1.45604      4.13569      3.30877         0.888066     -0.054214     -0.041949
      4.48635      2.34310     11.44562        -0.010733      0.003235      0.004660
      3.29766     -0.33251      7.37857         0.001277     -0.000378     -0.005680
      3.58563      0.00077     -0.00481         0.004602     -0.001200      0.019427
     -0.31647      3.57190     -0.00139        -0.013711     -0.021166     -0.056173
     -0.60444      3.23863      7.38199        -0.001127     -0.006590      0.012619
      0.00000      0.00000      0.00000        -0.001464      0.002235     -0.002836
     -0.28797     -0.33328      7.38338        -0.001887      0.002524      0.006298
      3.26917      3.57267     -0.00620        -0.015956     -0.000288      0.044218
      2.98120      3.23940      7.37718        -0.000322      0.001060     -0.012858
 -----------------------------------------------------------------------------------
    total drift:                                0.000065      0.000063     -0.000620
```

## Frequencies at the wave vectors that the supercell holds, in THz
